# The study of self-trapping for F1-1: Ba3Sr2PbSe6O18

Its other runs
| Program | Run | Functional | Cutoff or basis | Atoms | k-mesh | Energy (eV) | Levels round the gap (eV) |
| --- | --- | --- | --- | --- | --- | --- | --- |
| VASP | supercell | pbesol | 300 eV | 120 | one point | −735.61815 | 1.917 1.965 5.553 5.625 |
| VASP | supercell | r2scan+rvv10 | 420 eV | 120 | one point | −1643.03583 | 1.610 1.688 5.840 5.925 |
| VASP | neutral supercell distorted for a carrier | pbesol | 300 eV | 120 | one point | −735.00515 | 2.018 2.923 5.523 5.582 |
| VASP | neutral supercell distorted for a carrier | pbesol | 300 eV | 120 | one point | −735.00048 | 2.063 2.716 5.498 5.584 |
| VASP | neutral supercell distorted for a carrier | pbesol | 300 eV | 120 | one point | −734.48690 | 2.236 3.025 5.479 5.571 |
| VASP | neutral supercell distorted for a carrier | pbesol | 300 eV | 120 | one point | −734.68651 | 2.260 2.898 5.471 5.565 |
| VASP | neutral supercell distorted for a carrier | pbesol | 300 eV | 120 | one point | −735.05000 | 2.017 2.881 5.527 5.582 |
| VASP | neutral supercell distorted for a carrier | pbesol | 300 eV | 120 | one point | −735.06339 | 2.019 2.866 5.520 5.581 |
| VASP | neutral supercell distorted for a carrier | pbesol | 300 eV | 120 | one point | −735.02687 | 1.987 2.683 5.476 5.576 |
| VASP | neutral supercell distorted for a carrier | r2scan+rvv10 | 420 eV | 120 | one point | −1642.41981 | 1.738 2.579 5.813 5.879 |
| VASP | neutral supercell distorted for a carrier | r2scan+rvv10 | 420 eV | 120 | one point | −1642.32665 | 1.764 2.591 5.778 5.871 |
| VASP | supercell | pbesol | 300 eV | 120 | one point | −735.61996 | 1.918 1.965 5.559 5.629 |
| VASP | supercell | pbesol | 300 eV | 120 | one point | −735.61655 | 1.921 1.967 5.556 5.626 |
